# The study of a defect in HSE06 for F3-1: Zn5SbSe4SCl3

Its self-consistent runs, the preliminary ones and those for corrections included. Energies and band edges depend on the cutoff and k-points, and different programs and functionals share no zero. A gap that is reported also takes in k-points off these meshes
| Program | Functional | Cutoff (eV) | Cell | Å³/atom | k-points | Energy (eV) | Band edges on its mesh (eV) | Pressure (GPa) | Largest force (eV/Å) |
| --- | --- | --- | --- | --- | --- | --- | --- | --- | --- |
| Our DFT code | r2scan+rvv10 | 500 | Zn5Sb1Se4S1Cl3 | 24.535 | 12 | −49193.58068 | 5.1471 7.1670 | −0.089 | 0.0278 |
| Our DFT code | r2scan+rvv10 | 500 | Zn5Sb1Se4S1Cl3 | 24.516 | 12 | −49193.58105 | 5.1495 7.1832 | 0.002 | 0.0010 |
| Our DFT code | r2scan+rvv10 | 500 | Zn5Sb1Se4S1Cl3 | 24.516 | 39 | −49193.58178 | 5.1822 7.1138 | 0.001 | 0.0020 |
| Our DFT code | r2scan (the frozen core as stored) | 500 | Zn5Sb1Se4S1Cl3 | 24.516 | 12 | −49209.06705 | 5.1622 7.2147 | 0.795 | 0.0409 |
| Our DFT code | r2scan (the frozen core as stored) | 500 | Zn5Sb1Se4S1Cl3 | 24.516 | 39 | −49209.06776 | 5.1940 7.1487 | 0.795 | 0.0417 |
| Our DFT code | r2scan (the frozen core as stored) | 500 | Zn5Sb1Se4S1Cl3 | 24.516 | 39 | −49209.06776 | 5.1940 7.1487 |  |  |
| Our DFT code | hse06 (the frozen core as stored) | 500 | Zn5Sb1Se4S1Cl3 | 24.516 | 12 | −49120.55908 | 4.8511 7.3655 |  |  |
| Our DFT code | r2scan (the frozen core as stored) | 500 | Zn5Sb1Se4S1Cl3 | 24.516 | 24 | −49209.06777 | 5.2194 7.2146 | 0.795 | 0.0416 |
| VASP | r2scan | 330 | Zn5Sb1Se4S1Cl3 | 24.516 | 24 | −166.12623 |  | 0.743 | 0.0339 |
| VASP | r2scan+rvv10 | 330 | Zn5Sb1Se4S1Cl3 | 24.516 | 24 | −162.63643 |  | 0.042 | 0.0884 |
| Our DFT code | r2scan | 500 | Zn5Sb1Se4S1Cl3 | 24.516 | 12 | −49209.07180 | 5.1656 7.2185 | 0.810 | 0.0405 |
| Our DFT code | r2scan | 500 | Zn5Sb1Se4S1Cl3 | 24.516 | 39 | −49209.07250 | 5.1976 7.1528 | 0.810 | 0.0412 |
| Our DFT code | r2scan | 500 | Zn5Sb1Se4S1Cl3 | 24.516 | 12 | −49209.07180 | 5.1656 7.2185 |  |  |
| Our DFT code | r2scan | 500 | Zn5Sb1Se4S1Cl3 | 24.516 | 18 | −49209.07229 | 5.1655 7.2185 |  |  |

Its other runs
| Program | Run | Functional | Cutoff or basis | Atoms | k-mesh | Charge | Energy (eV) | Levels round the gap (eV) |
| --- | --- | --- | --- | --- | --- | --- | --- | --- |
| VASP | supercell | pbesol | 300 eV | 56 | one point |  | −193.73305 | 1.559 1.743 3.904 4.034 |
| VASP | supercell | pbesol | 300 eV | 56 | one point | +1 | −194.59860 | 1.361 1.544 3.470 3.533 |
| VASP | supercell | pbesol | 300 eV | 56 | one point | +1 | −194.78065 | 1.362 1.571 3.660 3.809 |
| VASP | supercell | pbesol | 300 eV | 56 | one point | +1 | −194.24137 | 1.595 1.782 3.817 4.079 |
| VASP | supercell | pbesol | 300 eV | 56 | one point | -1 | −188.62917 | 1.860 2.688 3.880 4.244 |
| VASP | supercell | pbesol | 300 eV | 56 | one point | -1 | −188.63644 | 1.851 2.657 3.882 4.230 |
| VASP | supercell | pbesol | 300 eV | 56 | one point | -1 | −188.63366 | 1.849 2.665 3.885 4.230 |
| VASP | supercell | pbesol | 300 eV | 56 | one point | -1 | −188.62298 | 1.858 2.683 3.879 4.256 |
| VASP | supercell | pbesol | 300 eV | 56 | one point | -1 | −188.63327 | 1.841 2.653 3.888 4.235 |
| VASP | supercell | pbesol | 300 eV | 56 | one point |  | −191.51541 | 1.674 2.864 3.851 4.053; 1.518 1.700 3.187 3.875 |
| VASP | supercell | pbesol | 300 eV | 56 | one point |  | −191.51516 | 1.667 2.843 3.847 4.039; 1.502 1.693 3.164 3.874 |
| VASP | supercell | pbesol | 300 eV | 56 | one point |  | −191.51527 | 1.680 2.878 3.851 4.051; 1.524 1.707 3.200 3.874 |
| VASP | supercell | r2scan+rvv10 | 330 eV | 56 | one point |  | −650.68574 | 1.314 1.503 4.093 4.105 |
| VASP | supercell | r2scan+rvv10 | 330 eV | 56 | one point | +1 | −645.35494 | 1.118 1.330 3.705 3.944 |
| VASP | supercell | r2scan+rvv10 | 330 eV | 56 | one point | -1 | −639.46807 | 1.655 2.410 4.191 4.367 |
| VASP | supercell | r2scan+rvv10 | 330 eV | 56 | one point |  | −642.22694 | 1.445 2.568 4.056 4.223; 1.287 1.478 3.229 4.103 |
| VASP | supercell | pbesol | 300 eV | 56 | one point |  | −193.72857 | 1.564 1.750 3.906 4.036 |
| VASP | supercell | hse06 | 330 eV | 56 | one point | +1 | −219.17913 | 0.807 1.027 3.933 4.168 |
| VASP | supercell | hse06 | 330 eV | 56 | one point |  | −218.05440 | 1.041 1.198 4.301 4.318 |
| VASP | supercell | hse06 | 330 eV | 56 | one point |  | −215.92037 | 1.121 2.373 4.277 4.493; 0.964 1.155 3.369 4.340 |
| VASP | supercell | hse06 | 330 eV | 56 | one point | -1 | −213.15590 | 1.320 2.143 4.475 4.627 |
